# A shear to the peak of the stress for S1: Na5SbO

Its self-consistent runs, the preliminary ones and those for corrections included. Energies and band edges depend on the cutoff and k-points, and different programs and functionals share no zero. A gap that is reported also takes in k-points off these meshes
| Program | Functional | Cutoff (eV) | Cell | Å³/atom | k-points | Energy (eV) | Band edges on its mesh (eV) | Pressure (GPa) | Largest force (eV/Å) |
| --- | --- | --- | --- | --- | --- | --- | --- | --- | --- |
| Our DFT code | r2scan+rvv10 | 500 | Na20Sb4O4 | 21.218 | 13 | −58040.26284 | 4.0967 5.4443 | 0.177 | 0.0015 |
| Our DFT code | r2scan+rvv10 | 500 | Na20Sb4O4 | 21.430 | 13 | −58040.26008 | 4.0302 5.3381 | −0.121 | 0.0021 |
| Our DFT code | r2scan+rvv10 | 500 | Na20Sb4O4 | 21.430 | 13 | −58040.25186 | 4.0244 5.3330 | −0.062 | 0.0012 |
| Our DFT code | r2scan+rvv10 | 500 | Na20Sb4O4 | 21.430 | 13 | −58040.26690 | 4.0133 5.3419 | −0.108 | 0.0002 |
| Our DFT code | r2scan+rvv10 | 500 | Na20Sb4O4 | 21.323 | 13 | −58040.27061 | 4.0536 5.3971 | 0.005 | 0.0015 |
| Our DFT code | r2scan+rvv10 | 500 | Na20Sb4O4 | 21.329 | 13 | −58040.27062 | 4.0519 5.3940 | −0.002 | 0.0014 |
| Our DFT code | r2scan+rvv10 | 500 | Na20Sb4O4 | 21.328 | 13 | −58040.27062 | 4.0523 5.3948 | −0.000 | 0.0012 |
| Our DFT code | r2scan+rvv10 | 500 | Na20Sb4O4 | 21.647 | 13 | −58040.12209 | 3.9938 5.2349 | −0.435 | 0.0013 |
| Our DFT code | r2scan+rvv10 | 500 | Na20Sb4O4 | 21.340 | 13 | −58040.18296 | 4.0715 5.3807 | 0.009 | 0.0017 |
| Our DFT code | r2scan+rvv10 | 500 | Na20Sb4O4 | 21.349 | 13 | −58040.18421 | 4.0707 5.3741 | 0.013 | 0.0013 |
| Our DFT code | r2scan+rvv10 | 500 | Na20Sb4O4 | 21.360 | 13 | −58040.18422 | 4.0671 5.3688 | 0.001 | 0.0015 |
| Our DFT code | r2scan+rvv10 | 500 | Na20Sb4O4 | 21.402 | 13 | −58039.91602 | 4.1169 5.3163 | 0.083 | 0.0013 |
| Our DFT code | r2scan+rvv10 | 500 | Na20Sb4O4 | 21.472 | 13 | −58039.91637 | 4.0900 5.2825 | −0.000 | 0.0011 |
| Our DFT code | r2scan+rvv10 | 500 | Na20Sb4O4 | 21.583 | 13 | −58039.49808 | 4.1303 5.1804 | 0.072 | 0.0014 |
| Our DFT code | r2scan+rvv10 | 500 | Na20Sb4O4 | 21.642 | 13 | −58039.49742 | 4.1074 5.1525 | 0.002 | 0.0017 |
| Our DFT code | r2scan+rvv10 | 500 | Na20Sb4O4 | 21.813 | 13 | −58038.96531 | 4.1379 5.0121 | 0.051 | 0.0024 |
| Our DFT code | r2scan+rvv10 | 500 | Na20Sb4O4 | 21.813 | 21 | −58038.96716 | 4.1375 5.0120 | 0.053 | 0.0024 |
| Our DFT code | r2scan+rvv10 | 500 | Na20Sb4O4 | 21.858 | 21 | −58038.96498 | 4.1200 4.9914 | 0.000 | 0.0013 |
| Our DFT code | r2scan+rvv10 | 500 | Na20Sb4O4 | 22.073 | 21 | −58038.57794 | 4.1833 4.7073 | 0.003 | 0.0037 |
| Our DFT code | r2scan+rvv10 | 500 | Na20Sb4O4 | 22.058 | 21 | −58038.59350 | 4.1652 4.7177 | 0.058 | 0.0097 |
| Our DFT code | r2scan+rvv10 | 500 | Na20Sb4O4 | 22.103 | 21 | −58038.59601 | 4.1511 4.6952 | −0.005 | 0.0135 |
| Our DFT code | r2scan+rvv10 | 500 | Na20Sb4O4 | 22.100 | 21 | −58038.59580 | 4.1519 4.6971 | −0.001 | 0.0124 |
| Our DFT code | r2scan+rvv10 | 500 | Na20Sb4O4 | 21.751 | 13 | −58039.24184 | 4.1120 5.0728 | −0.004 | 0.0017 |
| Our DFT code | r2scan+rvv10 | 500 | Na20Sb4O4 | 21.751 | 21 | −58039.24359 | 4.1116 5.0727 | −0.003 | 0.0017 |
| Our DFT code | r2scan+rvv10 | 500 | Na20Sb4O4 | 21.966 | 21 | −58038.66954 | 4.1339 4.9084 | −0.001 | 0.0046 |
| Our DFT code | r2scan+rvv10 | 500 | Na20Sb4O4 | 21.967 | 21 | −58038.66701 | 4.1334 4.9083 | −0.001 | 0.0065 |
| Our DFT code | r2scan+rvv10 | 500 | Na20Sb4O4 | 21.913 | 21 | −58038.81727 | 4.1243 4.9497 | −0.007 | 0.0072 |
| Our DFT code | r2scan+rvv10 | 500 | Na20Sb4O4 | 22.020 | 21 | −58038.51338 | 4.1387 4.8662 | −0.008 | 0.0100 |
